# More states and competing phases in DFT: Al5Bi2Cl21

DFT here is VASP in r²SCAN+rVV10.

Al3Bi5Cl12, as DFT relaxed it:
R-3c; a 11.752, b 11.752, c 29.813, α 90.0, β 90.0, γ 120.0
Al 18e 0.859 0.667 0.417
Bi 18e 0.173 0.506 0.417
Bi 12c 0.333 0.667 0.496
Cl 36f 0.170 0.450 0.257
Cl 36f 0.913 0.243 0.476
Al has 4 Cl at 2.14–2.15 Å; Bi has 4 or 6 Cl at 3.33–3.65 Å.

The relaxation of Al3Bi5Cl12 on the coarser k-mesh, printed by the script:
step   energy/eV  volume/Å³  force/(eV/Å)  pressure/GPa  cycles
   1  -809.68057   1224.699        0.1401        -0.495      13
   2  -809.73889   1200.349        0.1101        -0.135      10
   3  -809.75412   1184.421        0.0578         0.041      11
   4   -809.7708   1188.613        0.0268         0.078      12

VASP's OSZICAR for Al3Bi5Cl12, on the final 3×3×3 k-mesh:
       N       E                     dE             d eps       ncg     rms          rms(c)
DAV:   1    -0.809724802995E+03   -0.80972E+03   -0.71604E+00  3056   0.123E+01    0.447E+00
DAV:   2    -0.809766666024E+03   -0.41863E-01   -0.68321E-01  4416   0.316E+00    0.403E+00
DAV:   3    -0.809768662621E+03   -0.19966E-02   -0.53899E-02  3568   0.762E-01    0.641E-01
DAV:   4    -0.809769733360E+03   -0.10707E-02   -0.78824E-03  4296   0.347E-01    0.420E-01
DAV:   5    -0.809769776092E+03   -0.42732E-04   -0.65392E-04  4336   0.101E-01    0.401E-01
DAV:   6    -0.809769854748E+03   -0.78656E-04   -0.77282E-05  2992   0.289E-02    0.317E-01
DAV:   7    -0.809770208136E+03   -0.35339E-03   -0.24285E-04  2920   0.456E-02    0.946E-02
DAV:   8    -0.809770173210E+03    0.34926E-04   -0.68971E-05  2784   0.318E-02    0.436E-02
DAV:   9    -0.809770154032E+03    0.19179E-04   -0.74297E-06  1920   0.183E-02    0.117E-02
DAV:  10    -0.809770128024E+03    0.26008E-04   -0.87418E-06  1904   0.168E-02    0.340E-02
DAV:  11    -0.809770149899E+03   -0.21875E-04   -0.46538E-06  1776   0.179E-02    0.713E-03
DAV:  12    -0.809770163802E+03   -0.13904E-04   -0.19332E-06  1776   0.985E-03    0.123E-02
DAV:  13    -0.809770159500E+03    0.43021E-05   -0.12637E-06  1800   0.815E-03
   1 F= -.80977016E+03 E0= -.80977016E+03  d E =-.405773E-82
